# Thermal expansion and heat capacity: SrVPo3, polymorph S52

The nominal charges in SrVPo3 are Sr +2, V +4 and Po -2.

Thermal expansion and heat capacity of polymorph S52, from harmonic phonons in PET-MAD
| At 300 K | Value | Error bar | The bar covers |
| --- | --- | --- | --- |
| Volume expansion, first order (10⁻⁶/K) | 58.3 | ±39.4 | supercell, mesh and strain; the two theories; the overall force ratio to DFT |
| Volume expansion, quasi-harmonic over volume (10⁻⁶/K) | 25.7 | ±34.0 | the two theories; the fit's range; the overall force ratio to DFT |
| Grüneisen parameter, αBV/Cv | 1.11 | ±0.65 | supercell, mesh and strain; the two theories; the overall force ratio to DFT |
| Cp (J/(K mol of atoms)) | 25.05 | ±0.55 | supercell, mesh and strain; the expansion's bar |
| Vibrational entropy (J/(K mol of atoms)) | 49.76 | ±4.10 | supercell, mesh and strain; the overall force ratio to DFT |
| Static bulk modulus (GPa) | 22.1 | ±8.6 | supercell, mesh and strain; the overall force ratio to DFT |
| Bulk modulus, quasi-harmonic over volume (GPa) | 30.3 | ±11.8 | the fit's range; the overall force ratio to DFT |
| Cp (J/(g K)) | 0.164 | ±0.004 | supercell, mesh and strain; the expansion's bar |
| Debye temperature of the hot limit, from the mean square frequency (K) | 214 | not calculated | nothing |

Linear expansion of S52 at 300 K, to first order (10⁻⁶/K)
| Run | Along a | Along b | Along c | Least principal value | Middle | Greatest |
| --- | --- | --- | --- | --- | --- | --- |
| Main | 12.0 | 13.5 | 31.7 | −22.9 | 30.5 | 50.7 |
| Repeated with other settings | 11.2 | 11.4 | 39.9 | −26.5 | 30.2 | 60.3 |

Against temperature
| T (K) | Volume expansion, first order (10⁻⁶/K) | Volume expansion, quasi-harmonic over volume (10⁻⁶/K) | Cp, first order (J/(g K)) | Bulk modulus, quasi-harmonic over volume (GPa) |
| --- | --- | --- | --- | --- |
| 100 | 54.0 | 37.9 | 0.137 | 24.7 |
| 200 | 57.5 | 32.0 | 0.157 | 27.3 |
| 300 | 58.3 | 25.7 | 0.164 | 30.3 |
| 400 | 58.6 | 20.7 | 0.167 | 33.4 |
| 600 | 58.8 | 14.1 | 0.171 | 40.1 |

Sources of the error bar on the first-order volume expansion of S52, added in quadrature
| Source | Arithmetic | Change (10⁻⁶/K) |
| --- | --- | --- |
| supercell, mesh and strain | 64.02 − 58.29 | 5.73 |
| the two theories | 25.68 − 58.29 | −32.61 |
| the overall force ratio to DFT | 58.29 × (0.72²/0.82 − 1) | −21.44 |

Limits and warnings
No bar covers anharmonicity beyond the quasi-harmonic level or the functional's error. The test against DFT enters only as overall ratios of the forces in a fixed cell, and strains nothing, so the potential's error can be far over these bars, most of all in the bulk modulus.
For these phonons DFT's structure of S52 was relaxed afresh in PET-MAD, which changed it by 0.1% in volume and up to 0.33 Å in an atom's place. The phonons are those of the result, which can differ from the search's structure too.
With the force constants interpolated between the supercell's own wave vectors, S52 has imaginary modes down to 0.08i THz, which are left out of any sum that meets them. At q = (0, 0, 1/3) in the conventional cell's reciprocal axes, interpolation gives 0.08i THz, and a supercell that holds that wave vector gives 0.16 THz. So that mode is an artefact of the interpolation.
The potential has no spins, so magnetic order, its heat capacity and its coupling to the lattice are left out.
In S52 41% of the rms force at 300 K isn't harmonic, so its values at that temperature and above are rough.
No separate long-range electric term is added to the phonons, so the splitting of longitudinal from transverse optical modes is missing at Γ and rough near it.
Values above room temperature assume that the phase survives. The electrons' heat capacity is left out.

Potential
The potential here is PET-MAD (pet-mad-s v1.6.0), an open one that learned r²SCAN and covers these elements. It has no spin–orbit coupling, and no bar covers that. Po is given a mass of 208.98, and the heat and damage of radioactive decay are left out.

Wall time and hardware
The relaxation and the phonons at rest, under strain and at each volume, with their tests, in PET-MAD, for S52 (20 atoms in the cell): 363 s on 60 CPU cores, of which the potential used 32.


The quasi-harmonic bulk modulus rises on warming here, which is suspect. The scan over volume keeps the shape of least static
  energy at each volume, and not that of least free energy. In another structure, where that was tested by freeing all six
  strains, it had left the expansion above 300 K too low. So the quasi-harmonic values are rough, most of all when hot.